# Charges and bonding: Nb5Ag3Cl28, polymorph S4

Calculated with VASP (r²SCAN+rVV10, r²SCAN and HSE06).

The nominal charges in Nb5Ag3Cl28 are Nb +5, Ag +1 and Cl -1.

Charges and bonding of Nb5Ag3Cl28 in polymorph S4
Structure: S4 (P1), 36 atoms
Method: Bader basins of the density in r²SCAN with rVV10, by critic2

Bader charges (e) and basin volumes (Å³), as each element's mean (± is the change with lighter settings and to HSE06, and at least 0.01)
Nb: +2.41 ± 0.06, nominal charge +5, volume 11.1, sites from +2.40 to +2.42
Ag: +0.66 ± 0.01, nominal charge +1, volume 19.6, sites from +0.65 to +0.67
Cl: -0.50 ± 0.01, nominal charge -1, volume 28.6, sites from -0.61 to -0.42
Nominal charges are assumed with the formula, for every polymorph alike, and need not be this structure's oxidation states

Hirshfeld charges (e), as each element's mean
Nb +0.65, Ag +0.23, Cl -0.14

Least density on the line between neighbours (e/Å³), as a mean, with their mean distance and the ELF there
Nb–Cl: 0.61 at 2.38 Å, ELF 0.33
Ag–Cl: 0.26 at 2.73 Å, ELF 0.12

Range of the smooth density's electrostatic energy at the nuclei, among each element's sites (eV; not core levels: no exchange, correlation or one-centre terms)
Nb 0.23, Ag 0.24, Cl 0.89

Wall time and hardware
Rough PBE steps, only to start the orbitals (for the charges), in VASP at 600 eV, 36 atoms of S4 (P1), 8 k-points, 192 bands: 238 s on 16 CPU cores (AMD EPYC)
r²SCAN+rVV10, self-consistent (for the charges), in VASP at 600 eV, 36 atoms of S4 (P1), 8 k-points, 192 bands: 450 s on 16 CPU cores (AMD EPYC)
r²SCAN+rVV10, ELF of converged orbitals (for the charges), in VASP at 600 eV, 36 atoms of S4 (P1), 8 k-points, 192 bands: 12 s on 16 CPU cores (AMD EPYC)
Rough PBE steps, only to start the orbitals (for the charges' error bars), in VASP at 500 eV, 36 atoms of S4 (P1), 2 k-points, 192 bands: 76 s on 16 CPU cores (Intel(R) Xeon(R) Processor)
r²SCAN, self-consistent (for the charges' error bars), in VASP at 500 eV, 36 atoms of S4 (P1), 2 k-points, 192 bands: 123 s on 16 CPU cores (Intel(R) Xeon(R) Processor)
HSE06, self-consistent from converged r²SCAN orbitals (for the charges' error bars), in VASP at 500 eV, 36 atoms of S4 (P1), 2 k-points, 184 bands: 628 s on 16 CPU cores (Intel(R) Xeon(R) Processor)
Bader basins in critic2, 36 atoms of S4 (P1), grid 96×160×200: 11.8 s with 16 CPU threads (AMD EPYC)
Hirshfeld charges in critic2, 36 atoms of S4 (P1), grid 96×160×200: 14.5 s with 16 CPU threads (AMD EPYC)
